# Powder patterns and thermal motion: K4TlSb6AuO18, polymorph S28

DFT here is VASP in r²SCAN+rVV10.

The nominal charges in K4TlSb6AuO18 are K +1, Tl +1, Sb +5, Au +1 and O -2.

Conventional cell of polymorph S28 at 300 K, from DFT's static cell and the learned potential's expansion by zero-point and thermal motion together
| Space group | a (Å) | b | c | α (°) | β | γ |
| --- | --- | --- | --- | --- | --- | --- |
| P1 | 9.315 | 9.344 | 12.834 | 83.0 | 76.0 | 60.1 |

Its highest X-ray peaks from 2θ = 3.1° to 70°, simulated for a wavelength of 1.5406 Å and lines 0.12° wide, each given by the reflection that adds the most at its top, and how far the learned potential's own cell would shift that
| h k l | d (Å) | 2θ (°) | Peak's height (highest = 100) | Shift in 2θ (°) |
| --- | --- | --- | --- | --- |
| 0 0 1 | 12.453 | 7.09 | 100 | 0.02 |
| 2 1 −1 | 3.953 | 22.48 | 70 | 0.11 |
| 2 1 3 | 3.509 | 25.36 | 69 | 0.10 |
| 0 0 4 | 3.113 | 28.65 | 66 | 0.06 |
| 3 0 3 | 2.471 | 36.33 | 54 | 0.18 |
| 3 0 −3 | 2.037 | 44.43 | 57 | 0.19 |

Mean square displacements in S28 at 300 K, in the learned potential (Å²)
| O | K | Sb | Au | Tl |
| --- | --- | --- | --- | --- |
| 0.0084 | 0.0139 | 0.0053 | 0.0079 | 0.0160 |

Limits and warnings
Texture, absorption, anomalous scattering and diffuse scattering are left out.
With the force constants interpolated between the supercell's own wave vectors, S28 has imaginary modes down to 0.54i THz, which are left out of any sum that meets them. At q = (0, 0, 1/2) in the conventional cell's reciprocal axes, interpolation gives 0.54i THz, and a supercell that holds that wave vector gives 0.62 THz. So that mode is an artefact of the interpolation. False softness tends to overstate the atoms' thermal motion, and makes other values that hang on the lowest modes less sure.
For Tl in S28 54% of the rms force isn't harmonic at 600 K, so that element's motion is rough from there.
No separate long-range electric term is added to the phonons, so the splitting of longitudinal from transverse optical modes is missing at Γ and rough near it.
